# More states and competing phases in DFT: NaCr3Cl8O

DFT here is VASP in r²SCAN+rVV10.

CrCl2, as DFT relaxed it:
C2/m; a 6.886, b 3.454, c 6.470, α 90.0, β 117.4, γ 90.0
Cr 2a 0.000 0.000 0.000
Cl 4i 0.265 0.000 0.760
Cr has 4 Cl at 2.39 Å.

The relaxation of CrCl2 on the coarser k-mesh, printed by the script:
step  energy/eV  volume/Å³  force/(eV/Å)  pressure/GPa  cycles
   1  -32.18157     79.519        0.0521        -0.815      20
   2  -32.19266     77.935         0.061        -0.738      14
   3  -32.21783     73.943        0.0806        -0.506      15
   4  -32.23631     69.442        0.0597         0.021      14
   5  -32.24061     67.943        0.0782        -0.092      13
   6  -32.24244     68.301        0.0079         0.078      12

VASP's OSZICAR for CrCl2, on the final 8×7×4 k-mesh:
       N       E                     dE             d eps       ncg     rms          rms(c)
DAV:   1     0.197401282658E+03    0.19740E+03   -0.15138E+04 20416   0.120E+03
DAV:   2    -0.283650885880E+02   -0.22577E+03   -0.21275E+03 20612   0.462E+02
DAV:   3    -0.423793547099E+02   -0.14014E+02   -0.13837E+02 21024   0.111E+02
DAV:   4    -0.426108132449E+02   -0.23146E+00   -0.23061E+00 20732   0.127E+01
DAV:   5    -0.426218856466E+02   -0.11072E-01   -0.11060E-01 18984   0.240E+00
DAV:   6    -0.426226523456E+02   -0.76670E-03   -0.76620E-03 22040   0.793E-01    0.125E+01
DAV:   7    -0.319578316996E+02    0.10665E+02   -0.61487E+00 18236   0.626E+01    0.766E+00
DAV:   8    -0.321482088074E+02   -0.19038E+00   -0.55768E-01 22184   0.140E+01    0.558E+00
DAV:   9    -0.322162551205E+02   -0.68046E-01   -0.15708E-01 20280   0.581E+00    0.325E+00
DAV:  10    -0.322375489759E+02   -0.21294E-01   -0.14137E-01 18216   0.905E+00    0.109E+00
DAV:  11    -0.322439253624E+02   -0.63764E-02   -0.86360E-03 20180   0.120E+00    0.484E-01
DAV:  12    -0.322427014394E+02    0.12239E-02   -0.25333E-03 19940   0.127E+00    0.285E-01
DAV:  13    -0.322424549587E+02    0.24648E-03   -0.27867E-03 20176   0.835E-01    0.704E-02
DAV:  14    -0.322424716435E+02   -0.16685E-04   -0.14555E-04 19860   0.168E-01    0.488E-02
DAV:  15    -0.322424790745E+02   -0.74310E-05   -0.27101E-05 19496   0.628E-02    0.293E-02
DAV:  16    -0.322424807568E+02   -0.16823E-05   -0.11032E-05 19660   0.434E-02    0.116E-02
DAV:  17    -0.322424775667E+02    0.31902E-05   -0.78620E-07 14244   0.163E-02    0.526E-03
DAV:  18    -0.322424787830E+02   -0.12163E-05   -0.54940E-07  8840   0.148E-02    0.152E-03
DAV:  19    -0.322424792217E+02   -0.43878E-06   -0.23531E-07  9276   0.933E-03
   1 F= -.32242479E+02 E0= -.32242479E+02  d E =-.182890E-17  mag=     4.0000

Na2CrCl4, as DFT relaxed it:
P21/c; a 3.901, b 11.383, c 6.874, α 90.0, β 92.0, γ 90.0
Na 4e 0.516 0.682 0.905
Cr 2a 0.000 0.500 0.500
Cl 4e 0.560 0.952 0.757
Cl 4e 0.012 0.803 0.116
Na has 7 Cl at 2.75–3.25 Å; Cr has 6 Cl at 2.38–2.85 Å.

The relaxation of Na2CrCl4 on the coarser k-mesh, printed by the script:
step   energy/eV  volume/Å³  force/(eV/Å)  pressure/GPa  cycles
   1  -117.65917    313.738        0.0365        -0.631      21
   2  -117.68046    307.499        0.0367        -0.104      12
   3  -117.68741     304.56         0.017         0.153      13
   4  -117.68832    305.083        0.0122         0.101      13

VASP's OSZICAR for Na2CrCl4, on the final 6×4×2 k-mesh:
       N       E                     dE             d eps       ncg     rms          rms(c)
DAV:   1     0.192490976201E+04    0.19249E+04   -0.51897E+04  9232   0.179E+03
DAV:   2     0.197622373686E+03   -0.17273E+04   -0.16396E+04 13300   0.815E+02
DAV:   3    -0.122317449455E+03   -0.31994E+03   -0.30968E+03 15104   0.349E+02
DAV:   4    -0.147269640409E+03   -0.24952E+02   -0.24369E+02 15736   0.100E+02
DAV:   5    -0.148308870581E+03   -0.10392E+01   -0.10134E+01 16112   0.243E+01
DAV:   6    -0.148378867915E+03   -0.69997E-01   -0.68982E-01 15752   0.501E+00    0.204E+01
DAV:   7    -0.116863998161E+03    0.31515E+02   -0.34604E+01 13960   0.606E+01    0.122E+01
DAV:   8    -0.117470288644E+03   -0.60629E+00   -0.27414E+00 15072   0.139E+01    0.939E+00
DAV:   9    -0.117619640508E+03   -0.14935E+00   -0.84526E-01 14880   0.631E+00    0.513E+00
DAV:  10    -0.117652253446E+03   -0.32613E-01   -0.40335E-01 14192   0.587E+00    0.235E+00
DAV:  11    -0.117693015869E+03   -0.40762E-01   -0.66225E-02 14528   0.274E+00    0.803E-01
DAV:  12    -0.117689441657E+03    0.35742E-02   -0.36806E-02 14512   0.202E+00    0.314E-01
DAV:  13    -0.117689686720E+03   -0.24506E-03   -0.26475E-03 15512   0.591E-01    0.140E-01
DAV:  14    -0.117689712469E+03   -0.25749E-04   -0.52518E-04 14408   0.275E-01    0.103E-01
DAV:  15    -0.117689892915E+03   -0.18045E-03   -0.26452E-04 12816   0.158E-01    0.358E-02
DAV:  16    -0.117689907213E+03   -0.14299E-04   -0.44568E-05 13072   0.597E-02    0.254E-02
DAV:  17    -0.117689907665E+03   -0.45108E-06   -0.42998E-06  7600   0.270E-02
   1 F= -.11768991E+03 E0= -.11768991E+03  d E =-.187668E-47  mag=     7.9998

Na6CrCl8, as DFT relaxed it:
Fm-3m; a 11.017, b 11.017, c 11.017, α 90.0, β 90.0, γ 90.0
Na 24d 0.000 0.750 0.750
Cr 4a 0.000 0.000 0.000
Cl 8c 0.250 0.750 0.750
Cl 24e 0.230 0.000 0.000
Na has 6 Cl at 2.75–2.76 Å; Cr has 6 Cl at 2.53 Å.

The relaxation of Na6CrCl8 on the coarser k-mesh, printed by the script:
step   energy/eV  volume/Å³  force/(eV/Å)  pressure/GPa  cycles
   1  -111.80717    340.632        0.0447        -0.257      20
   2  -111.81596    333.864         0.051          0.23      10
   3  -111.81678     334.32        0.0117         0.112      15

VASP's OSZICAR for Na6CrCl8, on the final 5×5×5 k-mesh:
       N       E                     dE             d eps       ncg     rms          rms(c)
DAV:   1     0.155036049131E+04    0.15504E+04   -0.54185E+04  3152   0.176E+03
DAV:   2     0.126444774679E+03   -0.14239E+04   -0.13502E+04  4472   0.686E+02
DAV:   3    -0.120290210761E+03   -0.24673E+03   -0.24072E+03  5116   0.265E+02
DAV:   4    -0.135934987614E+03   -0.15645E+02   -0.15444E+02  4944   0.600E+01
DAV:   5    -0.136475295766E+03   -0.54031E+00   -0.53515E+00  4152   0.106E+01
DAV:   6    -0.136554475134E+03   -0.79179E-01   -0.79064E-01  5784   0.578E+00    0.178E+01
DAV:   7    -0.111480196831E+03    0.25074E+02   -0.30226E+01  4672   0.389E+01    0.104E+01
DAV:   8    -0.111835958995E+03   -0.35576E+00   -0.10705E+00  5176   0.705E+00    0.738E+00
DAV:   9    -0.111771750518E+03    0.64208E-01   -0.86106E-01  4468   0.494E+00    0.366E+00
DAV:  10    -0.111807689014E+03   -0.35938E-01   -0.26469E-01  4824   0.384E+00    0.171E+00
DAV:  11    -0.111831589294E+03   -0.23900E-01   -0.29321E-02  4632   0.996E-01    0.832E-01
DAV:  12    -0.111835995296E+03   -0.44060E-02   -0.36599E-02  4920   0.173E+00    0.297E-01
DAV:  13    -0.111836061496E+03   -0.66200E-04   -0.21361E-03  4900   0.521E-01    0.156E-01
DAV:  14    -0.111836110572E+03   -0.49076E-04   -0.90745E-04  4688   0.359E-01    0.925E-02
DAV:  15    -0.111836424915E+03   -0.31434E-03   -0.21239E-04  4048   0.747E-02    0.399E-02
DAV:  16    -0.111836465648E+03   -0.40733E-04   -0.10710E-04  4560   0.924E-02    0.150E-02
DAV:  17    -0.111836473453E+03   -0.78047E-05   -0.93182E-06  3308   0.251E-02    0.111E-02
DAV:  18    -0.111836469233E+03    0.42202E-05   -0.66171E-06  2916   0.368E-02
   1 F= -.11183647E+03 E0= -.11181682E+03  d E =-.392938E-01  mag=     4.0000

Na5CrCl8, as DFT relaxed it:
Cmmm; a 7.730, b 10.872, c 7.790, α 90.0, β 90.0, γ 90.0
Na 8m 0.250 0.750 0.243
Na 2b 0.500 0.000 0.000
Cr 2c 0.500 0.000 0.500
Cl 8o 0.282 0.000 0.287
Cl 4j 0.500 0.219 0.500
Cl 4i 0.500 0.251 0.000
Na has 6 Cl at 2.70–2.80 Å; Cr has 6 Cl at 2.36–2.38 Å.

The relaxation of Na5CrCl8 on the coarser k-mesh, printed by the script:
step   energy/eV  volume/Å³  force/(eV/Å)  pressure/GPa  cycles
   1   -106.3941     338.65        0.0289        -0.468      21
   2  -106.41227    331.921        0.0357        -0.089      11
   3  -106.41613    327.317         0.004         0.126      11

VASP's OSZICAR for Na5CrCl8, on the final 4×4×3 k-mesh:
       N       E                     dE             d eps       ncg     rms          rms(c)
DAV:   1     0.144410484811E+04    0.14441E+04   -0.51767E+04  4296   0.170E+03
DAV:   2     0.101203601638E+03   -0.13429E+04   -0.12761E+04  6080   0.677E+02
DAV:   3    -0.120840242032E+03   -0.22204E+03   -0.21771E+03  6896   0.250E+02
DAV:   4    -0.132645414928E+03   -0.11805E+02   -0.11726E+02  6248   0.543E+01
DAV:   5    -0.133100944861E+03   -0.45553E+00   -0.45314E+00  5896   0.109E+01
DAV:   6    -0.133159343582E+03   -0.58399E-01   -0.58353E-01  7192   0.508E+00    0.188E+01
DAV:   7    -0.106622712875E+03    0.26537E+02   -0.18401E+01  6336   0.443E+01    0.977E+00
DAV:   8    -0.106355564174E+03    0.26715E+00   -0.29044E+00  6688   0.170E+01    0.792E+00
DAV:   9    -0.106369874922E+03   -0.14311E-01   -0.40751E-01  6192   0.491E+00    0.532E+00
DAV:  10    -0.106382449428E+03   -0.12575E-01   -0.65531E-01  6568   0.508E+00    0.188E+00
DAV:  11    -0.106411700242E+03   -0.29251E-01   -0.97288E-02  6128   0.344E+00    0.950E-01
DAV:  12    -0.106414177343E+03   -0.24771E-02   -0.89264E-03  7400   0.938E-01    0.603E-01
DAV:  13    -0.106416879344E+03   -0.27020E-02   -0.53052E-03  5808   0.841E-01    0.213E-01
DAV:  14    -0.106417209777E+03   -0.33043E-03   -0.20038E-03  6680   0.368E-01    0.104E-01
DAV:  15    -0.106417415978E+03   -0.20620E-03   -0.31247E-04  6824   0.216E-01    0.694E-02
DAV:  16    -0.106417553501E+03   -0.13752E-03   -0.16605E-04  5848   0.836E-02    0.506E-02
DAV:  17    -0.106417564105E+03   -0.10604E-04   -0.55140E-05  5472   0.626E-02    0.227E-02
DAV:  18    -0.106417568463E+03   -0.43582E-05   -0.90752E-06  4232   0.326E-02    0.135E-02
DAV:  19    -0.106417573998E+03   -0.55349E-05   -0.47794E-06  3312   0.195E-02    0.647E-03
DAV:  20    -0.106417575340E+03   -0.13423E-05   -0.23438E-06  3552   0.282E-02
   1 F= -.10641758E+03 E0= -.10641758E+03  d E =-.209036E-21  mag=     3.0000

NaCr2Cl6, as DFT relaxed it:
P-31m; a 6.232, b 6.232, c 5.929, α 90.0, β 90.0, γ 120.0
Na 1a 0.000 0.000 0.000
Cr 2d 0.333 0.667 0.500
Cl 6k 0.000 0.361 0.271
Na has 6 Cl at 2.76 Å; Cr has 6 Cl at 2.41 Å.

The relaxation of NaCr2Cl6 on the coarser k-mesh, printed by the script:
step  energy/eV  volume/Å³  force/(eV/Å)  pressure/GPa  cycles
   1  -85.30455    208.177        0.0485        -1.033      20
   2  -85.32769    204.035        0.0361        -0.539      13
   3  -85.33934    198.603        0.0127         0.174      12
   4  -85.33956    199.387        0.0033         0.141      13

VASP's OSZICAR for NaCr2Cl6, on the final 6×6×6 k-mesh:
       N       E                     dE             d eps       ncg     rms          rms(c)
DAV:   1     0.115104970816E+04    0.11510E+04   -0.37915E+04  9600   0.162E+03
DAV:   2     0.535062679674E+02   -0.10975E+04   -0.10325E+04 12824   0.775E+02
DAV:   3    -0.105116200126E+03   -0.15862E+03   -0.15442E+03 13832   0.300E+02
DAV:   4    -0.113355569827E+03   -0.82394E+01   -0.81621E+01 14136   0.703E+01
DAV:   5    -0.113621075126E+03   -0.26551E+00   -0.26398E+00 13816   0.179E+01
DAV:   6    -0.113642740618E+03   -0.21665E-01   -0.21598E-01 14416   0.379E+00    0.211E+01
DAV:   7    -0.851529862902E+02    0.28490E+02   -0.26639E+01 12872   0.774E+01    0.110E+01
DAV:   8    -0.851318493283E+02    0.21137E-01   -0.49526E+00 14048   0.301E+01    0.891E+00
DAV:   9    -0.853060900991E+02   -0.17424E+00   -0.32906E-01 13496   0.574E+00    0.589E+00
DAV:  10    -0.853284980206E+02   -0.22408E-01   -0.38428E-01 12336   0.618E+00    0.216E+00
DAV:  11    -0.853653902793E+02   -0.36892E-01   -0.39032E-02 13136   0.279E+00    0.702E-01
DAV:  12    -0.853659206783E+02   -0.53040E-03   -0.29094E-03 14096   0.891E-01    0.470E-01
DAV:  13    -0.853643213740E+02    0.15993E-02   -0.65541E-03 11512   0.539E-01    0.128E-01
DAV:  14    -0.853642912521E+02    0.30122E-04   -0.84286E-04 13496   0.273E-01    0.108E-01
DAV:  15    -0.853642629615E+02    0.28291E-04   -0.11589E-04 12472   0.963E-02    0.600E-02
DAV:  16    -0.853641967934E+02    0.66168E-04   -0.78160E-05 11832   0.104E-01    0.232E-02
DAV:  17    -0.853641932583E+02    0.35351E-05   -0.33458E-06  7200   0.340E-02    0.126E-02
DAV:  18    -0.853641988139E+02   -0.55556E-05   -0.16425E-06  5600   0.318E-02    0.979E-03
DAV:  19    -0.853642096294E+02   -0.10815E-04   -0.28896E-06  5936   0.293E-02    0.160E-03
DAV:  20    -0.853642088705E+02    0.75893E-06   -0.12898E-06  5392   0.353E-02
   1 F= -.85364209E+02 E0= -.85340638E+02  d E =-.471417E-01  mag=     7.0000

CrClO, as DFT relaxed it:
Pmmn (origin choice 1); a 3.185, b 3.853, c 7.736, α 90.0, β 90.0, γ 90.0
Cr 2a 0.000 0.000 0.109
Cl 2b 0.000 0.500 0.673
O 2b 0.500 0.000 0.946
Cr has 6 Cl/O at 1.97–2.32 Å.

The relaxation of CrClO on the coarser k-mesh, printed by the script:
step  energy/eV  volume/Å³  force/(eV/Å)  pressure/GPa  cycles
   1   -68.2941    103.872        0.0943        -0.973      21
   2  -68.30775    101.801        0.1006        -0.515      11
   3  -68.32988     98.322        0.1601          0.18      12
   4  -68.34357     94.946         0.165         0.852      12
   5    -68.346      94.09        0.0593         0.671      12
   6  -68.34682     94.554        0.0189          0.25      11
   7  -68.34655     94.926        0.0112        -0.068      13

VASP's OSZICAR for CrClO, on the final 7×6×3 k-mesh:
       N       E                     dE             d eps       ncg     rms          rms(c)
DAV:   1     0.786819764936E+03    0.78682E+03   -0.31159E+04  7624   0.194E+03
DAV:   2     0.179399557368E+01   -0.78503E+03   -0.73056E+03  8792   0.936E+02
DAV:   3    -0.927813727346E+02   -0.94575E+02   -0.90578E+02  9800   0.321E+02
DAV:   4    -0.975949379351E+02   -0.48136E+01   -0.46913E+01  9960   0.707E+01
DAV:   5    -0.978117824298E+02   -0.21684E+00   -0.21362E+00  9648   0.157E+01
DAV:   6    -0.978315562616E+02   -0.19774E-01   -0.19638E-01  9960   0.392E+00    0.263E+01
DAV:   7    -0.689943311813E+02    0.28837E+02   -0.22158E+01  8680   0.106E+02    0.141E+01
DAV:   8    -0.680923086271E+02    0.90202E+00   -0.11452E+01  9760   0.622E+01    0.113E+01
DAV:   9    -0.682393867880E+02   -0.14708E+00   -0.59755E-01  9512   0.206E+01    0.922E+00
DAV:  10    -0.682734164836E+02   -0.34030E-01   -0.10703E+00  9280   0.152E+01    0.301E+00
DAV:  11    -0.683468565820E+02   -0.73440E-01   -0.16261E-01  9224   0.930E+00    0.143E+00
DAV:  12    -0.683489633538E+02   -0.21068E-02   -0.58388E-02 10112   0.528E+00    0.408E-01
DAV:  13    -0.683500273657E+02   -0.10640E-02   -0.29323E-03  9304   0.855E-01    0.203E-01
DAV:  14    -0.683494905625E+02    0.53680E-03   -0.13770E-03  9976   0.613E-01    0.715E-02
DAV:  15    -0.683495232279E+02   -0.32665E-04   -0.26091E-04  9528   0.265E-01    0.396E-02
DAV:  16    -0.683495252510E+02   -0.20231E-05   -0.20505E-05  7696   0.561E-02    0.329E-02
DAV:  17    -0.683495287342E+02   -0.34832E-05   -0.12420E-05  7384   0.850E-02    0.129E-02
DAV:  18    -0.683495324918E+02   -0.37576E-05   -0.87993E-06  4856   0.401E-02    0.695E-03
DAV:  19    -0.683495339680E+02   -0.14762E-05   -0.21663E-06  4472   0.278E-02
   1 F= -.68349534E+02 E0= -.68349534E+02  d E =-.477845E-66  mag=     6.0000

Further known sources of error: the choice of spin order or orbital filling.
